# A search for the whole electrode reaction for S2: Ga2Sb5F21

Its self-consistent runs, the preliminary ones and those for corrections included. Energies and band edges depend on the cutoff and k-points, and different programs and functionals share no zero
| Program | Functional | Cutoff (eV) | Cell | Å³/atom | k-points | Energy (eV) | Pressure (GPa) | Largest force (eV/Å) |
| --- | --- | --- | --- | --- | --- | --- | --- | --- |
| VASP | r2scan+rvv10 (spin) | 500 | Ga2F6 | 11.514 | 13 | −62.15331 |  | 0.0477 |
| VASP | r2scan+rvv10 | 600 | Ga2F6 | 11.168 | 10 | −62.16987 | −0.005 | 0.0019 |
| VASP | r2scan+rvv10 | 600 | Ga2F6 | 11.168 | 32 | −62.17034 | −0.068 | 0.0022 |
| VASP | r2scan+rvv10 (spin) | 500 | Sb2F6 | 16.070 | 14 | −87.51770 |  | 0.1618 |
| VASP | r2scan+rvv10 | 600 | Sb2F6 | 15.510 | 12 | −87.50098 | 0.102 | 0.0138 |
| VASP | r2scan+rvv10 | 600 | Sb2F6 | 15.510 | 40 | −87.50166 | 0.023 | 0.0176 |
| VASP | r2scan+rvv10 (spin) | 500 | Li1F1 | 8.176 | 20 | −13.27824 |  | 0.0000 |
| VASP | r2scan+rvv10 | 600 | Li1F1 | 7.865 | 16 | −13.28396 | 0.098 | 0.0000 |
| VASP | r2scan+rvv10 | 600 | Li1F1 | 7.865 | 56 | −13.28395 | −0.220 | 0.0000 |
| VASP | r2scan+rvv10 (spin) | 500 | Li4Ga2 | 15.294 | 16 | −40.03833 |  | 0.0883 |
| VASP | r2scan+rvv10 | 600 | Li4Ga2 | 15.144 | 24 | −40.16641 | 0.007 | 0.0236 |
| VASP | r2scan+rvv10 | 600 | Li4Ga2 | 15.144 | 92 | −40.10971 | 0.037 | 0.0503 |
| VASP | r2scan+rvv10 (spin) | 500 | Li6Sb2 | 19.622 | 8 | −80.78822 |  | 0.0083 |
| VASP | r2scan+rvv10 | 600 | Li6Sb2 | 19.626 | 8 | −80.82006 | −0.002 | 0.0026 |
| VASP | r2scan+rvv10 | 600 | Li6Sb2 | 19.626 | 24 | −80.86801 | −0.195 | 0.0036 |
